# Inelastic neutron scattering: Na15TaVSbO15, polymorph S4

The nominal charges in Na15TaVSbO15 are Na +1, Ta +5, V +5, Sb +5 and O -2.

Inelastic neutron scattering of polymorph S4: peaks of a powder's coherent one-phonon spectrum at 20 K, from the learned potential's phonons, averaged over Q from 2 to 10 1/Å
Polymorph S4's values are those of ordering S29 (Cm, 33 atoms) alone. It stands for 100% of the weight at 300 K, which is its own and that of any other orderings that weren't calculated and are assigned to it. It is periodic, so disorder among the sites isn't included.
A peak is a bin, 1.30 meV wide, that stands over three combined standard errors above the dip between it and any higher one. The search starts after the first bin that lies wholly above 0.1 THz, and at most the ten highest are listed.
| Energy (meV) | THz | S (fm² per meV and atom) | Standard error of S over ten batches of directions |
| --- | --- | --- | --- |
| 9.7 | 2.36 | 0.0880 | ±0.0009 |
| 13.6 | 3.30 | 0.0743 | ±0.0010 |
| 18.8 | 4.56 | 0.0739 | ±0.0008 |
| 24.0 | 5.81 | 0.0618 | ±0.0005 |
| 26.6 | 6.44 | 0.0530 | ±0.0009 |
| 31.8 | 7.70 | 0.0452 | ±0.0008 |
| 43.5 | 10.53 | 0.0565 | ±0.0010 |
| 47.4 | 11.47 | 0.0587 | ±0.0010 |
| 50.0 | 12.10 | 0.0418 | ±0.0006 |
| 56.5 | 13.67 | 0.0313 | ±0.0005 |

Limits and warnings
The bars cover the sampling alone. Incoherent scattering, absorption, scattering by several phonons and the modes' widths are left out, as is which Q and E an instrument can reach.
In S4 60% of the rms force at 600 K isn't harmonic, so its values at that temperature and above are rough.
For Na in S4 45% of the rms force isn't harmonic at 300 K, so that element's motion is rough from there.
No separate long-range electric term is added to the phonons, so the splitting of longitudinal from transverse optical modes is missing at Γ and rough near it.

Wall time and hardware
The phonons, the pair distributions and the neutron spectra together, in the learned potential, for S4 (33 atoms in the cell): 20 s on one H100 and 20 CPU cores, both shared with up to five other calculations.
